# A search for the whole electrode reaction for S1: TiRe6Si2O18

Its self-consistent runs, the preliminary ones and those for corrections included. Energies and band edges depend on the cutoff and k-points, and different programs and functionals share no zero
| Program | Functional | Cutoff (eV) | Cell | Å³/atom | k-points | Energy (eV) | Pressure (GPa) | Largest force (eV/Å) |
| --- | --- | --- | --- | --- | --- | --- | --- | --- |
| VASP | r2scan+rvv10 (spin) | 500 | Re4O8 | 10.384 | 12 | −281.70602 |  | 0.0788 |
| VASP | r2scan+rvv10 | 600 | Re4O8 | 10.298 | 20 | −281.79584 | 0.060 | 0.0034 |
| VASP | r2scan+rvv10 (spin) | 500 | Re4O8 | 10.298 | 30 | −281.78414 |  | 0.0148 |
| VASP | r2scan+rvv10 | 500 | Re4O8 | 10.298 | 30 | −281.78414 |  | 0.0146 |
| VASP | r2scan+rvv10 (spin) | 500 | Re4O8 | 10.298 | 30 | −281.78413 |  | 0.0146 |
| VASP | r2scan+rvv10 (spin) | 500 | Re4O8 | 10.298 | 30 | −281.87657 |  | 0.1856 |
| VASP | r2scan+rvv10 (spin) | 500 | Re8O16 | 10.298 | 20 | −563.55415 |  | 0.0157 |
| VASP | r2scan+rvv10 | 500 | Re4O8 | 10.298 | 32 | −281.77643 |  | 0.0156 |
| VASP | r2scan+rvv10 (spin) | 500 | Re8O16 | 10.298 | 18 | −563.56925 |  | 0.0138 |
| VASP | r2scan+rvv10 (spin) | 600 | Re4O8 | 10.349 | 12 | −281.90241 | −0.031 | 0.0061 |
| VASP | r2scan+rvv10 (spin) | 600 | Re4O8 | 10.349 | 39 | −281.91360 | −0.166 | 0.0064 |
| VASP | r2scan+rvv10 (spin) | 500 | Si3O6 | 12.652 | 13 | −88.07432 |  | 0.0494 |
| VASP | r2scan+rvv10 | 600 | Si3O6 | 12.206 | 7 | −88.09408 | −0.076 | 0.0245 |
| VASP | r2scan+rvv10 | 600 | Si3O6 | 12.206 | 27 | −88.09413 | −0.070 | 0.0245 |
| VASP | r2scan+rvv10 (spin) | 500 | Ti4O8 | 10.222 | 16 | −146.40333 |  | 0.0331 |
| VASP | r2scan+rvv10 | 600 | Ti4O8 | 10.145 | 12 | −146.45188 | 0.024 | 0.0082 |
| VASP | r2scan+rvv10 | 600 | Ti4O8 | 10.145 | 39 | −146.45347 | 0.033 | 0.0082 |
| VASP | r2scan+rvv10 (spin) | 500 | Ti2O4 | 10.403 | 15 | −73.14892 |  | 0.0108 |
| VASP | r2scan+rvv10 | 600 | Ti2O4 | 10.331 | 12 | −73.17050 | 0.100 | 0.0048 |
| VASP | r2scan+rvv10 | 600 | Ti2O4 | 10.331 | 42 | −73.17343 | 0.074 | 0.0068 |
| VASP | r2scan+rvv10 (spin) | 500 | Li2O1 | 7.961 | 16 | −19.90133 |  | 0.0000 |
| VASP | r2scan+rvv10 | 600 | Li2O1 | 7.968 | 10 | −19.90801 | 0.002 | 0.0000 |
| VASP | r2scan+rvv10 | 600 | Li2O1 | 7.968 | 35 | −19.90823 | 0.003 | 0.0000 |
| VASP | r2scan+rvv10 (spin) | 500 | Li30Si8 | 15.609 | 3 | −200.65384 |  | 0.0386 |
| VASP | r2scan+rvv10 | 600 | Li30Si8 | 15.679 | 4 | −200.87439 | 0.052 | 0.0097 |
| VASP | r2scan+rvv10 | 600 | Li30Si8 | 15.679 | 10 | −200.82317 | −0.058 | 0.0156 |
| VASP | r2scan+rvv10 (spin) | 500 | Ti5Re24 | 15.327 | 4 | −1374.27372 |  | 0.1660 |
| VASP | r2scan+rvv10 | 600 | Ti5Re24 | 15.140 | 4 | −1374.69358 | 0.036 | 0.0049 |
| VASP | r2scan+rvv10 (spin) | 500 | Ti5Re24 | 15.140 | 8 | −1374.34174 |  | 0.0461 |
| VASP | r2scan+rvv10 | 500 | Ti5Re24 | 15.140 | 8 | −1374.34175 |  | 0.0446 |
| VASP | r2scan+rvv10 | 600 | Ti5Re24 | 15.140 | 10 | −1374.65126 | 0.067 | 0.0456 |
| VASP | r2scan+rvv10 (spin) | 500 | Re2 | 14.729 | 24 | −107.68761 |  | 0.0000 |
| VASP | r2scan+rvv10 | 600 | Re2 | 14.607 | 64 | −107.72536 | 0.413 | 0.0000 |
| VASP | r2scan+rvv10 (spin) | 500 | Re2 | 14.607 | 120 | −107.70742 |  | 0.0000 |
| VASP | r2scan+rvv10 | 500 | Re2 | 14.607 | 120 | −107.70742 |  | 0.0000 |
| VASP | r2scan+rvv10 | 600 | Re2 | 14.607 | 280 | −107.72741 | 0.114 | 0.0000 |
| VASP | r2scan+rvv10 (spin) | 500 | Re4Si2 | 13.822 | 20 | −234.35270 |  | 0.2841 |
| VASP | r2scan+rvv10 | 600 | Re4Si2 | 13.702 | 33 | −234.36815 | 0.001 | 0.0092 |
| VASP | r2scan+rvv10 (spin) | 500 | Re4Si2 | 13.702 | 82 | −234.36654 |  | 0.1110 |
| VASP | r2scan+rvv10 | 500 | Re4Si2 | 13.702 | 82 | −234.36654 |  | 0.1112 |
| VASP | r2scan+rvv10 | 600 | Re4Si2 | 13.702 | 148 | −234.40304 | −0.179 | 0.0677 |
| VASP | r2scan+rvv10 (spin) | 500 | Ti3Si3Re3 | 14.313 | 12 | −239.51971 |  | 0.0967 |
| VASP | r2scan+rvv10 | 600 | Ti3Si3Re3 | 14.174 | 16 | −239.59685 | 0.193 | 0.0261 |
| VASP | r2scan+rvv10 (spin) | 500 | Ti3Si3Re3 | 14.174 | 30 | −239.51212 |  | 0.0675 |
| VASP | r2scan+rvv10 | 500 | Ti3Si3Re3 | 14.174 | 30 | −239.51212 |  | 0.0677 |
| VASP | r2scan+rvv10 | 600 | Ti3Si3Re3 | 14.174 | 49 | −239.58730 | 0.221 | 0.0281 |
